# The study of a defect in HSE06 for F1-1: BaSr2Br3Cl3

Its self-consistent runs, the preliminary ones and those for corrections included. Energies and band edges depend on the cutoff and k-points, and different programs and functionals share no zero. A gap that is reported also takes in k-points off these meshes
| Program | Functional | Cutoff (eV) | Cell | Å³/atom | k-points | Energy (eV) | Band edges on its mesh (eV) | Pressure (GPa) | Largest force (eV/Å) |
| --- | --- | --- | --- | --- | --- | --- | --- | --- | --- |
| Our DFT code | r2scan+rvv10 | 500 | Ba4Sr8Br12Cl12 | 28.379 | 7 | −98868.08678 | 4.1690 9.1906 | −0.066 | 0.0130 |
| Our DFT code | r2scan+rvv10 | 500 | Ba4Sr8Br12Cl12 | 28.323 | 7 | −98868.08774 | 4.1898 9.2088 | 0.009 | 0.0046 |
| Our DFT code | r2scan+rvv10 | 500 | Ba4Sr8Br12Cl12 | 28.323 | 23 | −98868.08802 | 4.1898 9.2089 | 0.009 | 0.0046 |
| Our DFT code | r2scan (the frozen core as stored) | 500 | Ba4Sr8Br12Cl12 | 28.323 | 7 | −98912.23427 | 4.1989 9.2771 | 0.871 | 0.0080 |
| Our DFT code | r2scan (the frozen core as stored) | 500 | Ba4Sr8Br12Cl12 | 28.323 | 23 | −98912.23453 | 4.1988 9.2771 | 0.871 | 0.0080 |
| Our DFT code | r2scan (the frozen core as stored) | 500 | Ba4Sr8Br12Cl12 | 28.323 | 23 | −98912.23453 | 4.1988 9.2771 |  |  |
| Our DFT code | hse06 (the frozen core as stored) | 500 | Ba4Sr8Br12Cl12 | 28.323 | 4 | −98663.26674 | 3.7147 9.4601 |  |  |
| Our DFT code | r2scan (the frozen core as stored) | 500 | Ba4Sr8Br12Cl12 | 28.323 | 19 | −98912.23454 | 4.1988 9.2771 | 0.871 | 0.0080 |
| VASP | r2scan | 330 | Ba4Sr8Br12Cl12 | 28.323 | 19 | −554.36322 |  | 1.096 | 0.0484 |
| VASP | r2scan+rvv10 | 330 | Ba4Sr8Br12Cl12 | 28.323 | 19 | −547.21847 |  | 0.329 | 0.0469 |
| Our DFT code | r2scan | 500 | Ba4Sr8Br12Cl12 | 28.323 | 7 | −98912.25501 | 4.2040 9.2794 | 0.889 | 0.0076 |
| Our DFT code | r2scan | 500 | Ba4Sr8Br12Cl12 | 28.323 | 23 | −98912.25527 | 4.2040 9.2794 | 0.889 | 0.0076 |
| Our DFT code | r2scan | 500 | Ba4Sr8Br12Cl12 | 28.323 | 7 | −98912.25501 | 4.2040 9.2794 |  |  |

Its other runs
| Program | Run | Functional | Cutoff or basis | Atoms | k-mesh | Charge | Energy (eV) | Levels round the gap (eV) |
| --- | --- | --- | --- | --- | --- | --- | --- | --- |
| VASP | supercell | pbesol | 300 eV | 72 | one point |  | −308.97072 | 0.671 0.777 5.478 5.905 |
| VASP | supercell | pbesol | 300 eV | 71 | one point | +1 | −307.86952 | 0.607 0.713 5.168 5.461 |
| VASP | supercell | pbesol | 300 eV | 71 | one point | +1 | −307.97847 | 0.600 0.682 5.332 5.454 |
| VASP | supercell | pbesol | 300 eV | 71 | one point | +1 | −308.06601 | 0.606 0.673 5.369 5.456 |
| VASP | supercell | pbesol | 300 eV | 71 | one point | -1 | −298.20998 | 0.644 4.758 5.381 5.746 |
| VASP | supercell | pbesol | 300 eV | 71 | one point | -1 | −298.20902 | 0.648 4.742 5.380 5.744 |
| VASP | supercell | pbesol | 300 eV | 71 | one point |  | −303.23747 | 0.644 4.526 5.392 5.736; 0.566 0.645 5.281 5.430 |
| VASP | supercell | pbesol | 300 eV | 71 | one point |  | −303.23704 | 0.642 4.531 5.392 5.742; 0.567 0.644 5.285 5.431 |
| VASP | supercell | pbesol | 300 eV | 71 | one point |  | −303.23739 | 0.645 4.518 5.393 5.734; 0.566 0.646 5.275 5.429 |
| VASP | supercell | r2scan+rvv10 | 330 eV | 72 | one point |  | −1094.45209 | 0.403 0.520 5.828 6.353 |
| VASP | supercell | r2scan+rvv10 | 330 eV | 71 | one point | +1 | −1081.86128 | 0.340 0.415 5.404 5.774 |
| VASP | supercell | r2scan+rvv10 | 330 eV | 71 | one point | -1 | −1071.74432 | 0.385 4.938 5.730 6.161 |
| VASP | supercell | r2scan+rvv10 | 330 eV | 71 | one point |  | −1077.01723 | 0.380 4.553 5.745 6.145; 0.296 0.381 5.485 5.765 |
| VASP | supercell | hse06 | 330 eV | 71 | one point | +1 | −337.77834 | −0.146 −0.067 5.843 6.022 |
| VASP | supercell | hse06 | 330 eV | 72 | one point |  | −339.12124 | −0.083 0.039 6.068 6.556 |
| VASP | supercell | hse06 | 330 eV | 71 | one point |  | −332.75178 | −0.102 4.482 5.980 6.337; −0.191 −0.101 5.636 5.998 |
| VASP | supercell | hse06 | 330 eV | 71 | one point | -1 | −327.50788 | −0.098 4.800 5.965 6.344 |
